# Band alignment by G₀W₀ for F3-1: K2AgPb3AuO6

Its self-consistent runs, the preliminary ones and those for corrections included. Energies and band edges depend on the cutoff and k-points, and different programs and functionals share no zero. A gap that is reported also takes in k-points off these meshes
| Program | Functional | Cutoff (eV) | Cell | Å³/atom | k-points | Energy (eV) | Band edges on its mesh (eV) | Pressure (GPa) | Largest force (eV/Å) |
| --- | --- | --- | --- | --- | --- | --- | --- | --- | --- |
| Our DFT code | r2scan+rvv10 | 500 | K2Ag1Pb3Au1O6 | 18.179 | 26 | −63006.81158 | 8.1267 10.0536 | −0.274 | 0.0515 |
| Our DFT code | r2scan+rvv10 | 500 | K2Ag1Pb3Au1O6 | 18.179 | 106 | −63006.81181 | 8.1244 9.9341 | −0.275 | 0.0515 |
| Our DFT code | r2scan+rvv10 | 500 | K2Ag1Pb3Au1O6 | 18.179 | 26 | −63006.81158 | 8.1267 10.0536 |  |  |
| Our DFT code | r2scan+rvv10 | 500 | Pb15O30Au5Ag5K10 | 30.880 | 7 | −315026.68916 |  | −0.726 | 2.9066 |
| Our DFT code | r2scan+rvv10 | 500 | K2Ag1Pb3Au1O6 | 18.179 | 38 | −63006.81166 | 8.1267 10.0077 | −0.274 | 0.0514 |
| Our DFT code | r2scan+rvv10 | 500 | Pb15O30Au5Ag5K10 | 30.880 | 32 | −315026.72410 | 3.0343 3.1339 | −0.722 | 2.8996 |
| Our DFT code | r2scan+rvv10 | 500 | K2Ag1Pb3Au1O6 | 18.179 | 505 | −63006.81182 | 8.1384 9.8788 | −0.275 | 0.0515 |
| Our DFT code | r2scan+rvv10 | 500 | Pb9O18Au3Ag3K6 | 39.348 | 4 | −189015.18661 | 1.9855 2.3008 | 0.155 | 0.8933 |
| Our DFT code | r2scan+rvv10 | 500 | Pb9O18Au3Ag3K6 | 39.348 | 11 | −189015.19238 | 1.9850 2.3004 | 0.152 | 0.8933 |
| Our DFT code | r2scan+rvv10 | 500 | K2Ag1Pb3Au1O6 | 18.179 | 82 | −63006.81181 | 8.1411 9.8557 | −0.275 | 0.0514 |
| Our DFT code | r2scan+rvv10 | 500 | O30Ag5K10Pb15Au5 | 30.455 | 5 | −315023.31698 |  | −0.803 | 2.4471 |
| Our DFT code | r2scan+rvv10 | 500 | K2Ag1Pb3Au1O6 | 18.179 | 28 | −63006.81184 | 8.0633 10.0535 | −0.275 | 0.0516 |
| Our DFT code | r2scan+rvv10 | 500 | O30Ag5K10Pb15Au5 | 30.455 | 29 | −315023.32377 |  | −0.798 | 2.5178 |
| Our DFT code | r2scan+rvv10 | 500 | K2Ag1Pb3Au1O6 | 18.179 | 421 | −63006.81182 | 8.1238 9.8557 | −0.275 | 0.0515 |
| Our DFT code | r2scan+rvv10 | 500 | O30Pb15Ag5K10Au5 | 30.728 | 5 | −315027.40838 |  | −0.678 | 2.6856 |
| Our DFT code | r2scan+rvv10 | 500 | K2Ag1Pb3Au1O6 | 18.179 | 28 | −63006.81177 | 8.0633 10.0535 | −0.275 | 0.0515 |
| Our DFT code | r2scan+rvv10 | 500 | O30Pb15Ag5K10Au5 | 30.728 | 29 | −315027.45854 |  | −0.676 | 2.6840 |
| Our DFT code | r2scan+rvv10 | 500 | K2Ag1Pb3Au1O6 | 18.179 | 421 | −63006.81182 | 8.1238 9.8557 | −0.275 | 0.0514 |
| Our DFT code | r2scan+rvv10 | 500 | O18Au3K6Ag3Pb9 | 33.606 | 7 | −189015.25189 |  | −0.828 | 2.1219 |
| Our DFT code | r2scan+rvv10 | 500 | K2Ag1Pb3Au1O6 | 18.179 | 31 | −63006.81173 | 8.1086 10.0536 | −0.274 | 0.0515 |
| Our DFT code | r2scan+rvv10 | 500 | O18Au3K6Ag3Pb9 | 33.606 | 37 | −189015.26090 |  | −0.822 | 2.1131 |
| Our DFT code | r2scan+rvv10 | 500 | K2Ag1Pb3Au1O6 | 18.179 | 434 | −63006.81182 | 8.1411 9.8557 | −0.275 | 0.0515 |
| Our DFT code | r2scan+rvv10 | 500 | Pb15O30Au5Ag5K10 | 30.880 | 7 | −315028.62841 | 3.5125 3.5276 | 0.082 | 0.5826 |
| Our DFT code | r2scan+rvv10 | 500 | Pb15O30Au5Ag5K10 | 30.880 | 16 | −315028.65296 | 3.4428 3.5439 | 0.080 | 0.4959 |
| Our DFT code | r2scan+rvv10 | 500 | Pb15O30Au5Ag5K10 | 30.880 | 32 | −315028.65298 | 3.4456 3.5385 | 0.080 | 0.4960 |
| Our DFT code | r2scan+rvv10 | 500 | K2Ag1Pb3Au1O6 | 18.179 | 19 | −63006.81135 | 8.0019 10.0536 | −0.273 | 0.0517 |
| VASP | r2scan+rvv10 | 600 | K2Ag1Pb3Au1O6 | 18.179 | 26 | −299.86639 |  | 0.028 | 0.0410 |

Further known sources of error: the limited number of empty bands.
